# Searches of neighbouring compositions: RbMg2Tl4HgI10

DFT here is VASP in r²SCAN+rVV10. “The potential” is a learned interatomic potential.

RbMg2TlI6, as DFT relaxed it:
Pmc21; a 4.345, b 16.401, c 10.134, α 90.0, β 90.0, γ 90.0
Rb 2b 0.500 0.422 0.566
Mg 2b 0.500 0.191 0.837
Mg 2a 0.000 0.301 0.162
Tl 2a 0.000 0.073 0.448
I 2a 0.000 0.857 0.521
I 2b 0.500 0.650 0.473
I 2a 0.000 0.544 0.780
I 2b 0.500 0.965 0.219
I 2a 0.000 0.250 0.667
I 2b 0.500 0.238 0.328
Rb has 9 I at 3.66–4.29 Å; Mg has 6 I at 2.82–3.00 Å; Tl has 8 I at 3.55–3.68 Å.

The relaxation of RbMg2TlI6 on the coarser k-mesh, printed by the script:
step   energy/eV  volume/Å³  force/(eV/Å)  pressure/GPa  cycles
   1  -469.66633     705.43        0.0862         0.635      25
   2  -469.69173    719.631        0.0834         0.213      11
   3  -469.70105    722.143        0.0045         0.003      14

VASP's OSZICAR for RbMg2TlI6, on the final 5×3×2 k-mesh:
       N       E                     dE             d eps       ncg     rms          rms(c)
DAV:   1    -0.469715994184E+03   -0.46972E+03   -0.38122E+00  3168   0.104E+01    0.557E+00
DAV:   2    -0.469749759836E+03   -0.33766E-01   -0.10107E+00  3344   0.371E+00    0.304E+00
DAV:   3    -0.469735038312E+03    0.14722E-01   -0.12580E-01  4424   0.146E+00    0.893E+00
DAV:   4    -0.469739774720E+03   -0.47364E-02   -0.28315E-02  3064   0.459E-01    0.928E+00
DAV:   5    -0.469747421992E+03   -0.76473E-02   -0.49357E-03  3648   0.343E-01    0.950E+00
DAV:   6    -0.469833217914E+03   -0.85796E-01   -0.43469E-01  2808   0.160E+00    0.131E+01
DAV:   7    -0.469712848250E+03    0.12037E+00   -0.19068E-01  3216   0.158E+00    0.839E+00
DAV:   8    -0.469731485942E+03   -0.18638E-01   -0.29021E-01  2728   0.111E+00    0.741E+00
DAV:   9    -0.469738058796E+03   -0.65729E-02   -0.39503E-02  3936   0.814E-01    0.708E+00
DAV:  10    -0.469743858043E+03   -0.57992E-02   -0.51133E-03  3088   0.185E-01    0.720E+00
DAV:  11    -0.469752216688E+03   -0.83586E-02   -0.35630E-03  3456   0.149E-01    0.771E+00
DAV:  12    -0.469739705051E+03    0.12512E-01   -0.35365E-03  3184   0.165E-01    0.631E+00
DAV:  13    -0.469717374003E+03    0.22331E-01   -0.34557E-02  2824   0.467E-01    0.347E+00
DAV:  14    -0.469719025331E+03   -0.16513E-02   -0.10940E-02  3392   0.318E-01    0.289E+00
DAV:  15    -0.469718039366E+03    0.98597E-03   -0.74553E-04  3288   0.999E-02    0.250E+00
DAV:  16    -0.469718111924E+03   -0.72558E-04   -0.25522E-04  3032   0.494E-02    0.240E+00
DAV:  17    -0.469717545667E+03    0.56626E-03   -0.19174E-04  2736   0.434E-02    0.192E+00
DAV:  18    -0.469716709662E+03    0.83601E-03   -0.88131E-04  3200   0.773E-02    0.134E+00
DAV:  19    -0.469716675365E+03    0.34296E-04   -0.21917E-04  2896   0.368E-02    0.114E+00
DAV:  20    -0.469716445143E+03    0.23022E-03   -0.24526E-04  2768   0.437E-02    0.598E-01
DAV:  21    -0.469716420326E+03    0.24817E-04   -0.13547E-04  3272   0.320E-02    0.396E-01
DAV:  22    -0.469716381337E+03    0.38989E-04   -0.55407E-05  2616   0.213E-02    0.258E-01
DAV:  23    -0.469716386183E+03   -0.48464E-05   -0.57559E-06  1736   0.143E-02
   1 F= -.46971639E+03 E0= -.46971639E+03  d E =-.119771-101

RbTl3HgI6, as DFT relaxed it:
P1; a 9.317, b 13.411, c 13.544, α 90.0, β 90.1, γ 90.4
Rb 0.749 0.999 0.857
Rb 0.250 0.999 0.856
Rb 0.249 0.499 0.358
Rb 0.749 0.499 0.642
Tl 0.252 0.998 0.153
Tl 0.738 0.355 0.002
Tl 0.735 0.648 0.999
Tl 0.261 0.647 0.000
Tl 0.266 0.355 0.004
Tl 0.745 0.997 0.151
Tl 0.249 0.499 0.658
Tl 0.755 0.497 0.346
Tl 0.763 0.855 0.496
Tl 0.765 0.147 0.499
Tl 0.240 0.147 0.501
Tl 0.232 0.855 0.498
Hg 0.001 0.261 0.777
Hg 0.498 0.762 0.719
Hg 0.997 0.740 0.234
Hg 0.503 0.239 0.266
I 0.999 0.840 0.018
I 0.501 0.158 0.018
I 0.001 0.163 0.987
I 0.499 0.842 0.994
I 0.000 0.010 0.648
I 0.499 0.981 0.647
I 0.999 0.988 0.339
I 0.501 0.015 0.341
I 0.714 0.247 0.747
I 0.784 0.748 0.754
I 0.214 0.248 0.248
I 0.286 0.754 0.252
I 0.004 0.341 0.513
I 0.495 0.662 0.514
I 0.995 0.659 0.485
I 0.505 0.338 0.483
I 0.994 0.518 0.153
I 0.506 0.487 0.156
I 0.005 0.482 0.847
I 0.495 0.510 0.848
I 0.709 0.751 0.252
I 0.791 0.251 0.247
I 0.212 0.744 0.753
I 0.289 0.250 0.747
Rb has 8 I at 3.64–3.85 Å; Tl has 8 I at 3.42–4.00 Å; Hg has 4 I at 2.70–3.22 Å.

The relaxation of RbTl3HgI6 on the coarser k-mesh, printed by the script:
step    energy/eV  volume/Å³  force/(eV/Å)  pressure/GPa  cycles
   1  -1509.30083   1642.563        0.1841         0.917      32
   2  -1509.36281    1675.63        0.1849          0.58      18
   3  -1509.46619   1691.834        0.0982         0.121      63
   4   -1509.4859   1680.094        0.0978         0.099      30
   5  -1509.50559   1689.146        0.0619         0.084      16
   6  -1509.51519   1697.118         0.036         0.003      21
   7  -1509.51522   1697.118        0.0363        -0.012      12
   8   -1509.4908   1663.399        0.0234         0.311      23
   9  -1509.52088    1692.15        0.0204        -0.002      21

VASP's OSZICAR for RbTl3HgI6, on the final 3×2×2 k-mesh:
       N       E                     dE             d eps       ncg     rms          rms(c)
DAV:   1    -0.151014781253E+04   -0.15101E+04   -0.14384E+01  6705   0.199E+01    0.150E+01
DAV:   2    -0.150986722841E+04    0.28058E+00   -0.25214E+00  7215   0.679E+00    0.116E+01
DAV:   3    -0.150972525800E+04    0.14197E+00   -0.62637E-01  7380   0.387E+00    0.292E+00
DAV:   4    -0.150973777276E+04   -0.12515E-01   -0.23509E-01  6945   0.175E+00    0.190E+00
DAV:   5    -0.150973550067E+04    0.22721E-02   -0.30864E-02  8700   0.659E-01    0.212E+00
DAV:   6    -0.150973404595E+04    0.14547E-02   -0.76157E-03  7875   0.424E-01    0.900E-01
DAV:   7    -0.150973364788E+04    0.39807E-03   -0.36172E-03  7200   0.217E-01    0.464E-01
DAV:   8    -0.150973330529E+04    0.34259E-03   -0.22963E-03  6795   0.157E-01    0.495E-01
DAV:   9    -0.150973334273E+04   -0.37434E-04   -0.76240E-04  7920   0.881E-02    0.369E-01
DAV:  10    -0.150973334321E+04   -0.47738E-06   -0.66328E-05  4980   0.267E-02
   1 F= -.15097333E+04 E0= -.15097333E+04  d E =-.127758E-22

RbMgTl3I6, as DFT relaxed it:
C2/c; a 13.017, b 12.958, c 9.876, α 90.0, β 91.4, γ 90.0
Rb 4e 0.000 0.636 0.750
Mg 4c 0.750 0.750 0.000
Tl 8f 0.354 0.501 0.753
Tl 4e 0.000 0.342 0.750
I 8f 0.032 0.164 0.994
I 8f 0.169 0.470 0.997
I 8f 0.247 0.251 0.713
Rb has 8 I at 3.62–3.90 Å; Mg has 6 I at 2.84–3.05 Å; Tl has 6 or 8 I at 3.36–4.10 Å.

The relaxation of RbMgTl3I6 on the coarser k-mesh, printed by the script:
step   energy/eV  volume/Å³  force/(eV/Å)  pressure/GPa  cycles
   1  -670.43976    810.358        0.0819         0.683       5
   2  -670.46907    826.671        0.0814         0.347      13
   3  -670.49221    832.723        0.0045             0      14

VASP's OSZICAR for RbMgTl3I6, on the final 3×3×3 k-mesh:
       N       E                     dE             d eps       ncg     rms          rms(c)
DAV:   1    -0.670567289612E+03   -0.67057E+03   -0.59474E+00  3768   0.177E+01    0.846E+00
DAV:   2    -0.670517862261E+03    0.49427E-01   -0.63671E-01  4152   0.514E+00    0.732E+00
DAV:   3    -0.670491935898E+03    0.25926E-01   -0.15315E-01  4272   0.294E+00    0.120E+00
DAV:   4    -0.670495498962E+03   -0.35631E-02   -0.53171E-02  4144   0.108E+00    0.148E+00
DAV:   5    -0.670495505282E+03   -0.63199E-05   -0.48691E-03  5008   0.341E-01    0.109E+00
DAV:   6    -0.670495288421E+03    0.21686E-03   -0.92724E-04  4408   0.184E-01    0.503E-01
DAV:   7    -0.670495205271E+03    0.83150E-04   -0.49857E-04  3696   0.997E-02    0.226E-01
DAV:   8    -0.670495216273E+03   -0.11002E-04   -0.10952E-04  4328   0.449E-02    0.983E-02
DAV:   9    -0.670495219027E+03   -0.27542E-05   -0.68006E-06  1728   0.135E-02
   1 F= -.67049522E+03 E0= -.67049522E+03  d E =-.416130E-63

RbMgTl2I5, as DFT relaxed it:
P4/ncc (origin choice 1); a 9.176, b 9.176, c 16.755, α 90.0, β 90.0, γ 90.0
Rb 4c 0.500 0.000 0.511
Mg 4b 0.500 0.500 0.500
Tl 8f 0.147 0.853 0.750
I 4c 0.500 0.000 0.741
I 16g 0.154 0.169 0.603
Rb has 10 I at 3.85–4.51 Å; Mg has 4 I at 2.72 Å; Tl has 8 I at 3.50–3.81 Å.

The relaxation of RbMgTl2I5 on the coarser k-mesh, printed by the script:
step    energy/eV  volume/Å³  force/(eV/Å)  pressure/GPa  cycles
   1  -1027.07508   1373.989        0.0415         0.531      10
   2  -1027.12102   1401.641        0.0446           0.2      26
   3  -1027.13762   1410.838         0.005        -0.012       5

VASP's OSZICAR for RbMgTl2I5, on the final 3×3×2 k-mesh:
       N       E                     dE             d eps       ncg     rms          rms(c)
DAV:   1    -0.102719779986E+04   -0.10272E+04   -0.85431E+00  3440   0.152E+01    0.727E+00
DAV:   2    -0.102716228963E+04    0.35510E-01   -0.77111E-01  4024   0.428E+00    0.425E+00
DAV:   3    -0.102715170400E+04    0.10586E-01   -0.93511E-02  4448   0.124E+00    0.317E+00
DAV:   4    -0.102714780309E+04    0.39009E-02   -0.40029E-02  4080   0.117E+00    0.273E+00
DAV:   5    -0.102714770127E+04    0.10182E-03   -0.10615E-02  3944   0.449E-01    0.151E+00
DAV:   6    -0.102714758231E+04    0.11896E-03   -0.12661E-03  4536   0.149E-01    0.692E-01
DAV:   7    -0.102714757102E+04    0.11284E-04   -0.25318E-04  3760   0.588E-02    0.562E-01
DAV:   8    -0.102714756635E+04    0.46712E-05   -0.13797E-04  3112   0.437E-02    0.125E-01
DAV:   9    -0.102714757150E+04   -0.51479E-05   -0.24853E-05  1720   0.164E-02
   1 F= -.10271476E+04 E0= -.10271476E+04  d E =-.138673E-97

MgTlI3, as DFT relaxed it:
Pnma; a 10.098, b 4.308, c 16.146, α 90.0, β 90.0, γ 90.0
Mg 4c 0.164 0.250 0.054
Tl 4c 0.450 0.250 0.825
I 4c 0.718 0.750 0.787
I 4c 0.168 0.250 0.492
I 4c 0.522 0.250 0.605
Mg has 6 I at 2.82–2.97 Å; Tl has 8 I at 3.52–3.69 Å.

The relaxation of MgTlI3 on the coarser k-mesh, printed by the script:
step   energy/eV  volume/Å³  force/(eV/Å)  pressure/GPa  cycles
   1  -539.10302    723.553        0.0519        -0.526      14
   2  -539.13789    709.177        0.0474        -0.134       9
   3  -539.15183    702.393        0.0114        -0.007      10

VASP's OSZICAR for MgTlI3, on the final 6×3×2 k-mesh:
       N       E                     dE             d eps       ncg     rms          rms(c)
DAV:   1    -0.539174511469E+03   -0.53917E+03   -0.39089E+00  3672   0.108E+01    0.309E+00
DAV:   2    -0.539183371114E+03   -0.88596E-02   -0.40815E-01  5320   0.357E+00    0.281E+00
DAV:   3    -0.539173076257E+03    0.10295E-01   -0.42957E-02  4184   0.103E+00    0.930E-01
DAV:   4    -0.539174023207E+03   -0.94695E-03   -0.10052E-02  4896   0.276E-01    0.389E-01
DAV:   5    -0.539174040832E+03   -0.17625E-04   -0.36958E-04  4664   0.748E-02    0.324E-01
DAV:   6    -0.539173847456E+03    0.19338E-03   -0.14226E-04  4048   0.666E-02    0.215E-01
DAV:   7    -0.539173759264E+03    0.88192E-04   -0.50043E-04  3912   0.866E-02    0.105E-01
DAV:   8    -0.539173768918E+03   -0.96538E-05   -0.98772E-05  4464   0.288E-02    0.120E-01
DAV:   9    -0.539173769455E+03   -0.53702E-06   -0.20629E-06  2080   0.706E-03
   1 F= -.53917377E+03 E0= -.53917377E+03  d E =-.247809E-12

Rb2HgI4, as DFT relaxed it:
P21; a 8.064, b 8.382, c 9.802, α 90.0, β 108.1, γ 90.0
Rb 2a 0.755 0.297 0.938
Rb 2a 0.226 0.790 0.557
Hg 2a 0.223 0.248 0.304
I 2a 0.043 0.509 0.767
I 2a 0.414 0.222 0.110
I 2a 0.585 0.709 0.406
I 2a 0.981 0.028 0.749
Rb has 7 I at 3.68–3.80 Å; Hg has 4 I at 2.80–2.86 Å.

The relaxation of Rb2HgI4 on the coarser k-mesh, printed by the script:
step   energy/eV  volume/Å³  force/(eV/Å)  pressure/GPa  cycles
   1  -371.43581    660.882        0.0331        -0.401      10
   2  -371.46423    647.752        0.0334        -0.242      12
   3   -371.4936    631.114        0.0205        -0.021      13
   4  -371.49954     628.84        0.0155         0.024      13
   5  -371.50093    629.802         0.017         0.007      12

VASP's OSZICAR for Rb2HgI4, on the final 3×3×3 k-mesh:
       N       E                     dE             d eps       ncg     rms          rms(c)
DAV:   1    -0.371560870383E+03   -0.37156E+03   -0.36973E+00  2264   0.118E+01    0.432E+00
DAV:   2    -0.371523909452E+03    0.36961E-01   -0.45898E-01  2992   0.451E+00    0.909E+00
DAV:   3    -0.371524552414E+03   -0.64296E-03   -0.36755E-02  2992   0.777E-01    0.543E+00
DAV:   4    -0.371524160163E+03    0.39225E-03   -0.16211E-02  3312   0.585E-01    0.202E+00
DAV:   5    -0.371525521146E+03   -0.13610E-02   -0.10075E-02  2912   0.732E-01    0.296E+00
DAV:   6    -0.371525300556E+03    0.22059E-03   -0.17509E-03  2640   0.315E-01    0.222E+00
DAV:   7    -0.371525268773E+03    0.31783E-04   -0.22489E-04  2568   0.600E-02    0.133E+00
DAV:   8    -0.371525258556E+03    0.10217E-04   -0.14009E-04  2384   0.280E-02    0.410E-01
DAV:   9    -0.371525254324E+03    0.42320E-05   -0.49668E-06  1384   0.188E-02    0.300E-01
DAV:  10    -0.371525252178E+03    0.21456E-05   -0.49325E-05  2384   0.360E-02    0.152E-01
DAV:  11    -0.371525252113E+03    0.65218E-07   -0.54878E-06  1208   0.114E-02
   1 F= -.37152525E+03 E0= -.37152525E+03  d E =-.118524E-14

RbI, as DFT relaxed it:
Fm-3m; a 7.315, b 7.315, c 7.315, α 90.0, β 90.0, γ 90.0
Rb 4a 0.000 0.000 0.000
I 4b 0.500 0.000 0.000
Rb has 6 I at 3.66 Å.

The relaxation of RbI on the coarser k-mesh, printed by the script:
step  energy/eV  volume/Å³  force/(eV/Å)  pressure/GPa  cycles
   1  -43.62844    101.096             0        -0.365       9
   2   -43.6316     99.088             0        -0.142      10
   3  -43.63206     97.866             0         0.009      10

VASP's OSZICAR for RbI, on the final 6×6×6 k-mesh:
       N       E                     dE             d eps       ncg     rms          rms(c)
DAV:   1    -0.436307764074E+02   -0.43631E+02   -0.39685E-01  1024   0.227E+00    0.667E+00
DAV:   2    -0.436322354284E+02   -0.14590E-02   -0.34637E-02  1472   0.618E-01    0.360E+00
DAV:   3    -0.436326583863E+02   -0.42296E-03   -0.10078E-02  1568   0.310E-01    0.378E+00
DAV:   4    -0.436323679095E+02    0.29048E-03   -0.71634E-04  1632   0.737E-02    0.167E+00
DAV:   5    -0.436324589623E+02   -0.91053E-04   -0.67205E-04  1424   0.103E-01    0.870E-01
DAV:   6    -0.436324503976E+02    0.85647E-05   -0.84884E-05  1536   0.278E-02    0.759E-02
DAV:   7    -0.436324538326E+02   -0.34349E-05   -0.15439E-06  1440   0.543E-03    0.769E-02
DAV:   8    -0.436324554868E+02   -0.16543E-05   -0.34272E-06  1424   0.640E-03    0.472E-02
DAV:   9    -0.436324552599E+02    0.22692E-06   -0.16278E-07  1360   0.132E-03
   1 F= -.43632455E+02 E0= -.43632455E+02  d E =-.125053E-13

Rb4MgI6, as DFT relaxed it:
R-3c; a 13.821, b 13.821, c 17.256, α 90.0, β 90.0, γ 120.0
Rb 18e 0.621 0.000 0.250
Rb 6a 0.333 0.667 0.917
Mg 6b 0.000 0.000 0.000
I 36f 0.698 0.523 0.234
Rb has 6 or 8 I at 3.56–3.87 Å; Mg has 6 I at 2.97 Å.

The relaxation of Rb4MgI6 on the coarser k-mesh, printed by the script:
step   energy/eV  volume/Å³  force/(eV/Å)  pressure/GPa  cycles
   1  -461.86555    986.705        0.0267        -0.409      10
   2  -461.90322    967.101        0.0265        -0.175      11
   3  -461.91604    951.528        0.0076         0.019      14

VASP's OSZICAR for Rb4MgI6, on the final 3×3×3 k-mesh:
       N       E                     dE             d eps       ncg     rms          rms(c)
DAV:   1    -0.461921734720E+03   -0.46192E+03   -0.46322E+00  1416   0.689E+00    0.287E+01
DAV:   2    -0.461913648668E+03    0.80861E-02   -0.38531E-01  2360   0.160E+00    0.133E+01
DAV:   3    -0.461915628421E+03   -0.19798E-02   -0.14542E-02  1848   0.286E-01    0.844E+00
DAV:   4    -0.461917310047E+03   -0.16816E-02   -0.14280E-02  1664   0.415E-01    0.255E+00
DAV:   5    -0.461917241477E+03    0.68570E-04   -0.99351E-04  1664   0.774E-02    0.829E-01
DAV:   6    -0.461917244992E+03   -0.35155E-05   -0.18139E-04  1976   0.361E-02    0.111E-01
DAV:   7    -0.461917250840E+03   -0.58472E-05   -0.14177E-05  1192   0.986E-03
   1 F= -.46191725E+03 E0= -.46191725E+03  d E =-.368327E-14

TlI, as DFT relaxed it:
Cmcm; a 4.595, b 12.893, c 5.203, α 90.0, β 90.0, γ 90.0
Tl 4c 0.000 0.606 0.750
I 4c 0.000 0.863 0.750
Tl has 7 I at 3.32–3.88 Å.

The relaxation of TlI on the coarser k-mesh, printed by the script:
step   energy/eV  volume/Å³  force/(eV/Å)  pressure/GPa  cycles
   1  -156.78877    161.655        0.0024        -0.774       9
   2  -156.80145    158.442        0.0068        -0.497      10
   3  -156.80784    153.333          0.01         0.069       9
   4  -156.80814    154.119        0.0043        -0.004      11

VASP's OSZICAR for TlI, on the final 5×5×4 k-mesh:
       N       E                     dE             d eps       ncg     rms          rms(c)
DAV:   1    -0.156805944456E+03   -0.15681E+03   -0.82442E-01  3172   0.950E+00    0.142E+00
DAV:   2    -0.156809493343E+03   -0.35489E-02   -0.83025E-02  3752   0.284E+00    0.122E+00
DAV:   3    -0.156809557456E+03   -0.64113E-04   -0.64058E-03  3840   0.884E-01    0.460E-01
DAV:   4    -0.156809729487E+03   -0.17203E-03   -0.46638E-04  3168   0.139E-01    0.770E-02
DAV:   5    -0.156809736473E+03   -0.69864E-05   -0.73270E-05  3896   0.110E-01    0.304E-02
DAV:   6    -0.156809739927E+03   -0.34543E-05   -0.37166E-06  2520   0.130E-02    0.137E-02
DAV:   7    -0.156809741565E+03   -0.16375E-05   -0.48381E-07  1596   0.104E-02    0.151E-03
DAV:   8    -0.156809742035E+03   -0.47069E-06   -0.24931E-07  1572   0.618E-03
   1 F= -.15680974E+03 E0= -.15680974E+03  d E =-.638575E-60

The lowest states of the two searches for RbMgTl3I6, in the potential:
group  atoms  Å³/atom  meV/atom
C2/c      22    36.83       0.0
C2/c      22    36.85       0.0
P21       22    36.81       0.1
P21       22    36.81       0.1
Pc        22    36.77       0.2
Pc        22    36.77       0.2
Ama2      22    36.76       1.0
Ama2      22    36.75       1.0
C222      22    36.69       4.1
C222      22    36.71       4.1
Pmc21     22    37.24       5.8
Pmc21     22    37.24       5.8

The lowest of them:
C2/c; a 12.902, b 12.832, c 9.793, α 90.0, β 91.5, γ 90.0
Rb 4e 0.000 0.637 0.750
Mg 4c 0.750 0.750 0.000
Tl 8f 0.352 0.500 0.753
Tl 4e 0.000 0.340 0.750
I 8f 0.033 0.163 0.995
I 8f 0.168 0.469 0.997
I 8f 0.247 0.251 0.711
Rb has 8 I at 3.59–3.86 Å; Mg has 6 I at 2.83–3.01 Å; Tl has 6 or 8 I at 3.32–4.07 Å.

The lowest states of the two searches for RbTl3HgI6, in the potential:
group  atoms  Å³/atom  meV/atom
P1        44    37.33       0.0
P1        44    37.33       0.0
P21/c     44    37.34       0.0
P1        44    37.25       0.2
P1        44    37.24       0.2
P21/c     44    37.34       0.3
P21/c     44    37.34       0.3
P1        44    37.27       0.4
P1        44    37.27       0.4
P1        44    37.26       0.4
P2        44    37.39       0.4
P1        44    37.25       0.5

The lowest of them:
P1; a 9.258, b 13.214, c 13.427, α 90.0, β 90.2, γ 90.3
Rb 0.749 0.998 0.856
Rb 0.251 0.999 0.856
Rb 0.250 0.500 0.357
Rb 0.748 0.498 0.643
Tl 0.253 0.999 0.155
Tl 0.728 0.353 0.001
Tl 0.726 0.649 0.997
Tl 0.270 0.648 0.999
Tl 0.275 0.352 0.004
Tl 0.746 0.998 0.156
Tl 0.247 0.499 0.659
Tl 0.755 0.498 0.342
Tl 0.772 0.853 0.496
Tl 0.775 0.148 0.500
Tl 0.229 0.148 0.501
Tl 0.223 0.853 0.497
Hg 0.001 0.268 0.792
Hg 0.498 0.771 0.704
Hg 0.999 0.733 0.215
Hg 0.502 0.234 0.285
I 0.999 0.840 0.015
I 0.501 0.154 0.014
I 0.001 0.163 0.990
I 0.499 0.845 0.999
I 0.000 0.006 0.647
I 0.498 0.985 0.646
I 0.000 0.992 0.342
I 0.501 0.014 0.342
I 0.719 0.245 0.743
I 0.778 0.746 0.756
I 0.218 0.251 0.244
I 0.282 0.756 0.255
I 0.003 0.344 0.508
I 0.497 0.661 0.511
I 0.996 0.655 0.490
I 0.503 0.337 0.486
I 0.995 0.516 0.152
I 0.505 0.492 0.154
I 0.005 0.485 0.849
I 0.495 0.506 0.849
I 0.715 0.753 0.256
I 0.786 0.254 0.244
I 0.217 0.743 0.756
I 0.283 0.248 0.742
Rb has 8 I at 3.61–3.79 Å; Tl has 8 I at 3.34–3.96 Å; Hg has 4 I at 2.70–3.03 Å.

The lowest states of the two searches for RbMg2TlI6, in the potential:
group  atoms  Å³/atom  meV/atom
Pmc21     20    35.27       0.0
Pmc21     20    35.27       0.0
P21/m     20    35.32       1.1
P21/m     20    35.32       1.1
Pmn21     20    35.31       1.7
Pmn21     20    35.31       1.7
P21/m     20    35.24      17.0
P21/m     20    35.24      17.0
P-1       20    35.24      17.2
P-1       20    35.24      17.2
P21/m     20    35.24      17.4
P21/m     20    35.24      17.4

The lowest of them:
Pmc21; a 4.298, b 16.251, c 10.101, α 90.0, β 90.0, γ 90.0
Rb 2b 0.500 0.422 0.437
Mg 2b 0.500 0.191 0.163
Mg 2a 0.000 0.301 0.839
Tl 2a 0.000 0.072 0.549
I 2a 0.000 0.857 0.479
I 2b 0.500 0.650 0.527
I 2a 0.000 0.542 0.222
I 2b 0.500 0.966 0.780
I 2a 0.000 0.250 0.333
I 2b 0.500 0.238 0.673
Rb has 9 I at 3.63–4.31 Å; Mg has 6 I at 2.80–2.98 Å; Tl has 8 I at 3.52–3.67 Å.

The lowest states of the two searches for RbMgTlI4, in the potential:
group  atoms  Å³/atom  meV/atom
Pna21     28    41.96       0.0
Pna21     28    41.96       0.0
P21/c     56    42.07       0.6
Pc        28    41.95       0.6
P1        56    42.07       1.1
P21/c     28    42.19       1.1
P21       14    42.03       1.2
P21       14    42.03       1.2
Ama2      14    41.64       1.3
P1        56    42.05       1.6
P21/c     56    42.08       1.9
P1        56    42.01       2.1

The lowest of them:
Pna21; a 15.002, b 9.598, c 8.160, α 90.0, β 90.0, γ 90.0
Rb 4a 0.379 0.127 0.781
Mg 4a 0.140 0.878 0.743
Tl 4a 0.363 0.625 0.786
I 4a 0.242 0.880 0.016
I 4a 0.767 0.628 0.504
I 4a 0.041 0.644 0.722
I 4a 0.039 0.105 0.686
Rb has 7 I at 3.60–3.80 Å; Mg has 4 I at 2.70–2.72 Å; Tl has 7 I at 3.52–3.60 Å.

The lowest states of the two searches for MgTl2I4, in the potential:
group  atoms  Å³/atom  meV/atom
Cm        28    36.64       0.0
Amm2      28    35.74       0.1
Pnma      28    35.42       0.4
Pnma      28    35.43       0.4
Pbam      14    37.32       1.0
Pbam      14    37.32       1.0
C2/m      14    35.52       1.8
Cmc21     14    35.45       2.0
C2/m       7    35.96       5.2
C2/m       7    35.94       5.3
C2/m      14    36.26       5.9
Cm        28    36.39       6.4

The lowest of them:
P1; a 4.315, b 16.546, c 16.688, α 60.6, β 82.6, γ 82.5
Mg 0.898 0.574 0.664
Mg 0.164 0.521 0.185
Mg 0.801 0.389 0.043
Mg 0.157 0.016 0.705
Tl 0.591 0.316 0.538
Tl 0.555 0.919 0.007
Tl 0.512 0.662 0.348
Tl 0.462 0.261 0.851
Tl 0.328 0.868 0.510
Tl 0.269 0.176 0.319
Tl 0.427 0.003 0.177
Tl 0.732 0.719 0.852
I 0.327 0.665 0.715
I 0.877 0.424 0.856
I 0.629 0.651 0.127
I 0.915 0.723 0.481
I 0.251 0.528 0.003
I 0.466 0.479 0.623
I 0.092 0.479 0.372
I 0.004 0.828 0.199
I 0.588 0.100 0.759
I 0.147 0.855 0.886
I 0.345 0.257 0.085
I 0.172 0.169 0.523
I 0.976 0.097 0.987
I 0.730 0.926 0.651
I 0.841 0.017 0.333
I 0.717 0.373 0.228
Mg has 6 I at 2.82–3.07 Å; Tl has 6 to 8 I at 3.30–4.06 Å.

The lowest states of the two searches for MgTl3I5, in the potential:
group   atoms  Å³/atom  meV/atom
P21        18    36.28       0.0
Pm         18    35.84       2.0
Cm         18    36.13       3.5
Pmn21      18    36.34       4.5
P4/ncc     36    36.74       6.9
P4/ncc     36    36.74       6.9
Cm         18    36.48       7.4
Iba2       54    36.92       8.5
I422       54    36.74       9.2
Pmc21      18    38.13       9.2
Cmcm       18    36.71      10.1
I4cm       18    37.12      11.1

The lowest of them:
P1; a 4.352, b 9.391, c 15.982, α 90.0, β 90.0, γ 90.0
Mg 0.472 0.435 0.371
Mg 0.468 0.935 0.796
Tl 0.969 0.212 0.023
Tl 0.466 0.806 0.535
Tl 0.970 0.712 0.145
Tl 0.969 0.520 0.874
Tl 0.469 0.306 0.632
Tl 0.971 0.020 0.294
I 0.968 0.875 0.911
I 0.471 0.155 0.441
I 0.468 0.225 0.842
I 0.471 0.725 0.325
I 0.968 0.011 0.664
I 0.470 0.013 0.128
I 0.468 0.655 0.726
I 0.972 0.375 0.257
I 0.969 0.512 0.503
I 0.470 0.513 0.039
Mg has 6 I at 2.82–3.12 Å; Tl has 7 I at 3.33–3.64 Å.

The lowest states of the two searches for RbMgTl2I5, in the potential:
group   atoms  Å³/atom  meV/atom
P4/ncc     36    38.17       0.0
P4/ncc     36    38.17       0.0
I4         54    38.15       0.4
I422       54    38.17       0.4
P1         54    38.28       2.9
P1         54    38.26       3.1
P1         54    38.26       3.1
P1         54    38.27       3.2
P1         54    38.27       3.2
P1         36    38.32       3.7
P1         36    38.33       3.7
P1         36    38.31       4.1

The lowest of them:
P4/ncc (origin choice 1); a 9.065, b 9.065, c 16.720, α 90.0, β 90.0, γ 90.0
Rb 4c 0.500 0.000 0.514
Mg 4b 0.500 0.500 0.500
Tl 8f 0.147 0.853 0.750
I 4c 0.500 0.000 0.739
I 16g 0.151 0.173 0.603
Rb has 9 I at 3.76–3.83 Å; Mg has 4 I at 2.70 Å; Tl has 8 I at 3.47–3.81 Å.

The lowest states of the two searches for MgTl4I6, in the potential:
group   atoms  Å³/atom  meV/atom
P4/mnc     22    35.31       0.0
P4/mnc     22    35.31       0.0
Pbam       22    35.90      11.5
Pbam       22    35.90      11.5
Cm         22    36.07      17.2
Cmc21      22    35.79      17.5
P1         44    35.88      17.7
Cm         22    35.98      18.0
R-3c       22    37.60      22.3
P-1        22    39.38      35.0
P21        22    37.64      36.8
P1         22    38.89      37.3

The lowest of them:
P4/mnc; a 8.929, b 8.929, c 9.743, α 90.0, β 90.0, γ 90.0
Mg 2a 0.000 0.000 0.000
Tl 8g 0.145 0.355 0.250
I 8h 0.696 0.860 0.000
I 4e 0.000 0.000 0.290
Mg has 6 I at 2.82–2.99 Å; Tl has 8 I at 3.41–3.90 Å.

The lowest states of the two searches for RbMgI3, in the potential:
group  atoms  Å³/atom  meV/atom
Pnma      20    36.41       0.0
Pnma      20    36.41       0.0
P-1       20    38.55      15.7
P21       20    38.54      15.7
P-1       30    38.53      16.0
P-1       30    38.54      16.0
P-1       10    38.50      16.6
P-1       10    38.49      16.6
P1        30    38.50      16.7
P-1       20    38.51      16.8
P-1       20    38.49      16.8
P1        30    38.48      17.0

The lowest of them:
Pnma; a 10.179, b 4.344, c 16.470, α 90.0, β 90.0, γ 90.0
Rb 4c 0.061 0.250 0.674
Mg 4c 0.160 0.750 0.945
I 4c 0.328 0.250 0.005
I 4c 0.025 0.750 0.102
I 4c 0.278 0.750 0.791
Rb has 8 I at 3.64–3.80 Å; Mg has 6 I at 2.80–2.98 Å.

The lowest states of the two searches for MgTlI3, in the potential:
group  atoms  Å³/atom  meV/atom
Pnma      20    34.19       0.0
Pnma      20    34.19       0.0
Cmcm      10    34.24      13.5
Cmcm      10    34.24      13.5
Pnma      20    34.86      18.1
Pnma      20    34.87      18.1
Cmc21     20    35.36      24.8
P1        40    35.43      25.9
P-1       20    35.51      27.0
Pm        20    35.70      35.3
Cm        20    35.53      35.7
Pm        20    35.68      36.2

The lowest of them:
Pnma; a 10.043, b 4.255, c 16.002, α 90.0, β 90.0, γ 90.0
Mg 4c 0.837 0.250 0.555
Tl 4c 0.953 0.750 0.824
I 4c 0.667 0.750 0.493
I 4c 0.977 0.250 0.395
I 4c 0.720 0.250 0.715
Mg has 6 I at 2.81–2.94 Å; Tl has 8 I at 3.48–3.64 Å.

The lowest states of the two searches for Mg2Tl5HgI10, in the potential:
group  atoms  Å³/atom  meV/atom
P1        36    36.48       0.0
P1        36    36.51       0.8
P1        36    36.34       0.8
P1        36    36.46       0.9
P1        36    36.56       2.6
P1        36    36.39       3.1
P1        36    37.75       4.7
P1        36    37.32       5.4
P1        36    37.00       6.5
P1        36    37.47       7.0
P1        36    37.09       7.3
Cm        36    38.01       8.3

The lowest of them:
P1; a 8.726, b 12.084, c 12.915, α 82.8, β 80.3, γ 79.4
Mg 0.436 0.996 0.027
Mg 0.406 0.515 0.533
Mg 0.929 0.988 0.026
Mg 0.939 0.522 0.534
Tl 0.577 0.042 0.360
Tl 0.620 0.365 0.876
Tl 0.236 0.654 0.202
Tl 0.814 0.276 0.264
Tl 0.129 0.345 0.857
Tl 0.078 0.816 0.708
Tl 0.543 0.798 0.722
Tl 0.710 0.657 0.216
Tl 0.096 0.032 0.366
Tl 0.050 0.621 0.951
Hg 0.729 0.128 0.697
Hg 0.291 0.237 0.303
I 0.910 0.871 0.231
I 0.994 0.470 0.320
I 0.976 0.108 0.812
I 0.855 0.575 0.747
I 0.435 0.118 0.815
I 0.357 0.566 0.746
I 0.408 0.885 0.236
I 0.488 0.455 0.323
I 0.308 0.976 0.559
I 0.808 0.440 0.051
I 0.801 0.953 0.566
I 0.311 0.429 0.051
I 0.711 0.337 0.571
I 0.245 0.845 0.958
I 0.147 0.689 0.478
I 0.636 0.141 0.082
I 0.730 0.849 0.953
I 0.200 0.349 0.582
I 0.127 0.137 0.080
I 0.644 0.670 0.487
Mg has 6 I at 2.83–3.20 Å; Tl has 5 to 8 I at 3.19–4.08 Å; Hg has 4 or 6 I at 2.77–3.91 Å.

The lowest states of the two searches for Rb2Mg2Tl3HgI10, in the potential:
group  atoms  Å³/atom  meV/atom
P1        36    38.91       0.0
P1        36    38.91       0.2
P1        36    39.67       0.6
P1        36    39.06       2.3
P1        36    39.17       2.7
P1        36    39.15       2.8
P1        36    41.29      33.4
P1        36    42.24      33.6
P1        36    42.14      33.8
P1        36    42.38      34.0
P1        36    42.06      34.1
P1        36    41.83      34.3

The lowest of them:
P1; a 9.154, b 9.212, c 16.609, α 90.2, β 90.1, γ 90.4
Rb 0.115 0.879 0.748
Rb 0.503 0.984 0.477
Rb 0.003 0.487 0.497
Rb 0.503 0.982 0.001
Mg 0.000 0.988 0.498
Mg 0.503 0.479 0.996
Mg 0.998 0.982 0.997
Mg 0.503 0.481 0.499
Tl 0.851 0.838 0.248
Tl 0.151 0.127 0.247
Tl 0.001 0.487 0.038
Tl 0.646 0.334 0.247
Tl 0.354 0.634 0.248
Tl 0.624 0.606 0.751
Hg 0.477 0.247 0.753
Hg 0.260 0.423 0.749
I 0.352 0.661 0.598
I 0.665 0.310 0.597
I 0.666 0.633 0.391
I 0.336 0.334 0.390
I 0.848 0.790 0.906
I 0.159 0.156 0.902
I 0.162 0.827 0.104
I 0.838 0.140 0.104
I 0.521 0.959 0.767
I 0.001 0.484 0.241
I 0.983 0.503 0.728
I 0.501 0.983 0.250
I 0.184 0.143 0.592
I 0.823 0.831 0.593
I 0.152 0.819 0.391
I 0.850 0.152 0.390
I 0.345 0.321 0.104
I 0.654 0.642 0.106
I 0.330 0.643 0.901
I 0.686 0.331 0.899
Rb has 8 to 10 I at 3.62–4.25 Å; Mg has 4 I at 2.68–2.74 Å; Tl has 7 or 8 I at 3.37–3.95 Å; Hg has 1 or 3 I at 2.67–3.17 Å.
